# Tests for magnetic moments: Mg5Zn4O2F14

The nominal charges in Mg5Zn4O2F14 are Mg +2, Zn +2, O -2 and F -1.

Our DFT code, spin-polarised r²SCAN, polymorph F2 (state F2-1), seeded moments: parallel (some lines and columns)
Crystal: 25 atoms, lattice volume = 279.078 Å³
Starting moments: Σ|m| = 25 μB on 25 of 25 sites
SCF iter   1: F=-35414.433857 eV  dr2=5.02e1  M=0.000 μB ∫|m|=3.164 μB
SCF iter   2: F=-35436.334804 eV  dr2=1.43e1  M=0.000 μB ∫|m|=2.280 μB
SCF iter  10: F=-35441.486459 eV  dr2=5.58e-5  M=0.000 μB ∫|m|=0.086 μB
SCF iter  18: F=-35441.486902 eV  dr2=4.88e-10  M=0.000 μB ∫|m|=0.000 μB
SCF converged after 18 iterations
Magnetization: 0.0000 μB (104.0000 up, 104.0000 down)
Absolute magnetization: 0.0000 μB (∫|ρ↑−ρ↓|, with the PAW one-centre terms)
E sigma→0 (E₀):  -35441.486902 eV

Our DFT code, spin-polarised r²SCAN, polymorph F2 (state F2-1), seeded moments: opposed 1 (some lines and columns)
Crystal: 25 atoms, lattice volume = 279.078 Å³
Starting moments: Σ|m| = 25 μB on 25 of 25 sites
SCF iter   1: F=-35413.448591 eV  dr2=5.07e1  M=0.000 μB ∫|m|=3.664 μB
SCF iter   2: F=-35436.098053 eV  dr2=1.43e1  M=0.000 μB ∫|m|=2.765 μB
SCF iter  10: F=-35441.486258 eV  dr2=8.60e-5  M=0.000 μB ∫|m|=0.097 μB
SCF iter  18: F=-35441.486902 eV  dr2=7.45e-10  M=0.000 μB ∫|m|=0.000 μB
SCF converged after 18 iterations
Magnetization: 0.0000 μB (104.0000 up, 104.0000 down)
Absolute magnetization: 0.0000 μB (∫|ρ↑−ρ↓|, with the PAW one-centre terms)
E sigma→0 (E₀):  -35441.486902 eV

Our DFT code, spin-polarised r²SCAN, polymorph F2 (state F2-1), seeded moments: opposed 2 (some lines and columns)
Crystal: 25 atoms, lattice volume = 279.078 Å³
Starting moments: Σ|m| = 25 μB on 25 of 25 sites
SCF iter   1: F=-35413.501285 eV  dr2=5.07e1  M=0.000 μB ∫|m|=3.464 μB
SCF iter   2: F=-35436.168332 eV  dr2=1.43e1  M=0.000 μB ∫|m|=2.585 μB
SCF iter  10: F=-35441.486306 eV  dr2=7.15e-5  M=0.000 μB ∫|m|=0.093 μB
SCF iter  18: F=-35441.486902 eV  dr2=5.43e-10  M=0.000 μB ∫|m|=0.000 μB
SCF converged after 18 iterations
Magnetization: 0.0000 μB (104.0000 up, 104.0000 down)
Absolute magnetization: 0.0000 μB (∫|ρ↑−ρ↓|, with the PAW one-centre terms)
E sigma→0 (E₀):  -35441.486902 eV

Our DFT code, spin-polarised r²SCAN, polymorph F3 (state F3-1), seeded moments: parallel (some lines and columns)
Crystal: 50 atoms, lattice volume = 551.344 Å³
Starting moments: Σ|m| = 50 μB on 50 of 50 sites
SCF iter   1: F=-70828.064450 eV  dr2=1.01e2  M=0.000 μB ∫|m|=6.339 μB
SCF iter   2: F=-70872.868314 eV  dr2=2.81e1  M=0.000 μB ∫|m|=4.561 μB
SCF iter  10: F=-70882.890460 eV  dr2=1.04e-4  M=0.000 μB ∫|m|=0.171 μB
SCF iter  18: F=-70882.891348 eV  dr2=9.12e-10  M=0.000 μB ∫|m|=0.000 μB
SCF converged after 18 iterations
Magnetization: 0.0000 μB (208.0000 up, 208.0000 down)
Absolute magnetization: 0.0000 μB (∫|ρ↑−ρ↓|, with the PAW one-centre terms)
E sigma→0 (E₀):  -70882.891348 eV

Our DFT code, spin-polarised r²SCAN, polymorph F3 (state F3-1), seeded moments: opposed 1 (some lines and columns)
Crystal: 50 atoms, lattice volume = 551.344 Å³
Starting moments: Σ|m| = 50 μB on 50 of 50 sites
SCF iter   1: F=-70825.577911 eV  dr2=1.02e2  M=0.000 μB ∫|m|=7.056 μB
SCF iter   2: F=-70872.475830 eV  dr2=2.79e1  M=0.000 μB ∫|m|=5.277 μB
SCF iter  10: F=-70882.889988 eV  dr2=1.35e-4  M=0.000 μB ∫|m|=0.199 μB
SCF iter  18: F=-70882.891348 eV  dr2=7.15e-10  M=0.000 μB ∫|m|=0.000 μB
SCF converged after 18 iterations
Magnetization: 0.0000 μB (208.0000 up, 208.0000 down)
Absolute magnetization: 0.0000 μB (∫|ρ↑−ρ↓|, with the PAW one-centre terms)
E sigma→0 (E₀):  -70882.891348 eV

Our DFT code, spin-polarised r²SCAN, polymorph F3 (state F3-1), seeded moments: opposed 2 (some lines and columns)
Crystal: 50 atoms, lattice volume = 551.344 Å³
Starting moments: Σ|m| = 50 μB on 50 of 50 sites
SCF iter   1: F=-70826.158749 eV  dr2=1.02e2  M=0.000 μB ∫|m|=6.909 μB
SCF iter   2: F=-70872.527472 eV  dr2=2.80e1  M=0.000 μB ∫|m|=5.170 μB
SCF iter  10: F=-70882.889954 eV  dr2=1.40e-4  M=0.000 μB ∫|m|=0.197 μB
SCF iter  18: F=-70882.891348 eV  dr2=8.93e-10  M=0.000 μB ∫|m|=0.000 μB
SCF converged after 18 iterations
Magnetization: 0.0000 μB (208.0000 up, 208.0000 down)
Absolute magnetization: 0.0000 μB (∫|ρ↑−ρ↓|, with the PAW one-centre terms)
E sigma→0 (E₀):  -70882.891348 eV

Our DFT code, spin-polarised r²SCAN, polymorph S100, seeded moments: parallel (some lines and columns)
Crystal: 50 atoms, lattice volume = 553.142 Å³
Starting moments: Σ|m| = 50 μB on 50 of 50 sites
SCF iter   1: F=-70829.507971 eV  dr2=9.93e1  M=0.000 μB ∫|m|=6.321 μB
SCF iter   2: F=-70872.294269 eV  dr2=2.89e1  M=0.000 μB ∫|m|=4.558 μB
SCF iter  10: F=-70882.708947 eV  dr2=1.04e-4  M=0.000 μB ∫|m|=0.172 μB
SCF iter  18: F=-70882.709839 eV  dr2=7.56e-10  M=0.000 μB ∫|m|=0.000 μB
SCF converged after 18 iterations
Magnetization: 0.0000 μB (208.0000 up, 208.0000 down)
Absolute magnetization: 0.0000 μB (∫|ρ↑−ρ↓|, with the PAW one-centre terms)
E sigma→0 (E₀):  -70882.709839 eV

Our DFT code, spin-polarised r²SCAN, polymorph S100, seeded moments: opposed 1 (some lines and columns)
Crystal: 50 atoms, lattice volume = 553.142 Å³
Starting moments: Σ|m| = 50 μB on 50 of 50 sites
SCF iter   1: F=-70827.539452 eV  dr2=1.00e2  M=0.000 μB ∫|m|=7.032 μB
SCF iter   2: F=-70871.882474 eV  dr2=2.88e1  M=0.000 μB ∫|m|=5.295 μB
SCF iter  10: F=-70882.708609 eV  dr2=1.47e-4  M=0.000 μB ∫|m|=0.185 μB
SCF iter  18: F=-70882.709839 eV  dr2=8.07e-10  M=0.000 μB ∫|m|=0.000 μB
SCF converged after 18 iterations
Magnetization: 0.0000 μB (208.0000 up, 208.0000 down)
Absolute magnetization: 0.0000 μB (∫|ρ↑−ρ↓|, with the PAW one-centre terms)
E sigma→0 (E₀):  -70882.709839 eV

Our DFT code, spin-polarised r²SCAN, polymorph S100, seeded moments: opposed 2 (some lines and columns)
Crystal: 50 atoms, lattice volume = 553.142 Å³
Starting moments: Σ|m| = 50 μB on 50 of 50 sites
SCF iter   1: F=-70827.521997 eV  dr2=1.01e2  M=0.000 μB ∫|m|=6.770 μB
SCF iter   2: F=-70871.954600 eV  dr2=2.88e1  M=0.000 μB ∫|m|=5.093 μB
SCF iter  10: F=-70882.708689 eV  dr2=1.24e-4  M=0.000 μB ∫|m|=0.183 μB
SCF iter  18: F=-70882.709839 eV  dr2=5.76e-10  M=0.000 μB ∫|m|=0.000 μB
SCF converged after 18 iterations
Magnetization: 0.0000 μB (208.0000 up, 208.0000 down)
Absolute magnetization: 0.0000 μB (∫|ρ↑−ρ↓|, with the PAW one-centre terms)
E sigma→0 (E₀):  -70882.709839 eV

Our DFT code, spin-polarised r²SCAN, polymorph S275, seeded moments: parallel (some lines and columns)
Crystal: 50 atoms, lattice volume = 560.310 Å³
Starting moments: Σ|m| = 50 μB on 50 of 50 sites
SCF iter   1: F=-70828.218378 eV  dr2=1.01e2  M=0.000 μB ∫|m|=6.339 μB
SCF iter   2: F=-70871.880701 eV  dr2=2.95e1  M=0.000 μB ∫|m|=4.571 μB
SCF iter  10: F=-70882.551251 eV  dr2=1.07e-4  M=0.000 μB ∫|m|=0.171 μB
SCF iter  18: F=-70882.552128 eV  dr2=8.85e-10  M=0.000 μB ∫|m|=0.000 μB
SCF converged after 18 iterations
Magnetization: 0.0000 μB (208.0000 up, 208.0000 down)
Absolute magnetization: 0.0000 μB (∫|ρ↑−ρ↓|, with the PAW one-centre terms)
E sigma→0 (E₀):  -70882.552128 eV

Our DFT code, spin-polarised r²SCAN, polymorph S275, seeded moments: opposed 1 (some lines and columns)
Crystal: 50 atoms, lattice volume = 560.310 Å³
Starting moments: Σ|m| = 50 μB on 50 of 50 sites
SCF iter   1: F=-70826.397231 eV  dr2=1.02e2  M=0.000 μB ∫|m|=7.094 μB
SCF iter   2: F=-70871.457518 eV  dr2=2.94e1  M=0.000 μB ∫|m|=5.334 μB
SCF iter  10: F=-70882.550915 eV  dr2=1.54e-4  M=0.000 μB ∫|m|=0.184 μB
SCF iter  18: F=-70882.552128 eV  dr2=1.24e-9  M=0.000 μB ∫|m|=0.000 μB
SCF converged after 18 iterations
Magnetization: 0.0000 μB (208.0000 up, 208.0000 down)
Absolute magnetization: 0.0000 μB (∫|ρ↑−ρ↓|, with the PAW one-centre terms)
E sigma→0 (E₀):  -70882.552128 eV

Our DFT code, spin-polarised r²SCAN, polymorph S275, seeded moments: opposed 2 (some lines and columns)
Crystal: 50 atoms, lattice volume = 560.310 Å³
Starting moments: Σ|m| = 50 μB on 50 of 50 sites
SCF iter   1: F=-70826.633434 eV  dr2=1.02e2  M=0.000 μB ∫|m|=6.934 μB
SCF iter   2: F=-70871.531393 eV  dr2=2.94e1  M=0.000 μB ∫|m|=5.189 μB
SCF iter  10: F=-70882.550969 eV  dr2=1.42e-4  M=0.000 μB ∫|m|=0.184 μB
SCF iter  18: F=-70882.552128 eV  dr2=1.14e-9  M=0.000 μB ∫|m|=0.000 μB
SCF converged after 18 iterations
Magnetization: 0.0000 μB (208.0000 up, 208.0000 down)
Absolute magnetization: 0.0000 μB (∫|ρ↑−ρ↓|, with the PAW one-centre terms)
E sigma→0 (E₀):  -70882.552128 eV

Our DFT code, spin-polarised r²SCAN, polymorph S87, seeded moments: parallel (some lines and columns)
Crystal: 50 atoms, lattice volume = 557.879 Å³
Starting moments: Σ|m| = 50 μB on 50 of 50 sites
SCF iter   1: F=-70827.467555 eV  dr2=1.02e2  M=0.000 μB ∫|m|=6.326 μB
SCF iter   2: F=-70872.485784 eV  dr2=2.85e1  M=0.000 μB ∫|m|=4.558 μB
SCF iter  10: F=-70882.743520 eV  dr2=1.06e-4  M=0.000 μB ∫|m|=0.168 μB
SCF iter  18: F=-70882.744376 eV  dr2=8.36e-10  M=0.000 μB ∫|m|=0.000 μB
SCF converged after 18 iterations
Magnetization: 0.0000 μB (208.0000 up, 208.0000 down)
Absolute magnetization: 0.0000 μB (∫|ρ↑−ρ↓|, with the PAW one-centre terms)
E sigma→0 (E₀):  -70882.744376 eV

Our DFT code, spin-polarised r²SCAN, polymorph S87, seeded moments: opposed 1 (some lines and columns)
Crystal: 50 atoms, lattice volume = 557.879 Å³
Starting moments: Σ|m| = 50 μB on 50 of 50 sites
SCF iter   1: F=-70825.640513 eV  dr2=1.03e2  M=0.000 μB ∫|m|=7.066 μB
SCF iter   2: F=-70872.098464 eV  dr2=2.84e1  M=0.000 μB ∫|m|=5.304 μB
SCF iter  10: F=-70882.743138 eV  dr2=1.41e-4  M=0.000 μB ∫|m|=0.186 μB
SCF iter  18: F=-70882.744376 eV  dr2=8.78e-10  M=0.000 μB ∫|m|=0.000 μB
SCF converged after 18 iterations
Magnetization: 0.0000 μB (208.0000 up, 208.0000 down)
Absolute magnetization: 0.0000 μB (∫|ρ↑−ρ↓|, with the PAW one-centre terms)
E sigma→0 (E₀):  -70882.744376 eV

Our DFT code, spin-polarised r²SCAN, polymorph S87, seeded moments: opposed 2 (some lines and columns)
Crystal: 50 atoms, lattice volume = 557.879 Å³
Starting moments: Σ|m| = 50 μB on 50 of 50 sites
SCF iter   1: F=-70825.668189 eV  dr2=1.03e2  M=0.000 μB ∫|m|=6.971 μB
SCF iter   2: F=-70872.137315 eV  dr2=2.84e1  M=0.000 μB ∫|m|=5.211 μB
SCF iter  10: F=-70882.743206 eV  dr2=1.33e-4  M=0.000 μB ∫|m|=0.184 μB
SCF iter  18: F=-70882.744376 eV  dr2=8.29e-10  M=0.000 μB ∫|m|=0.000 μB
SCF converged after 18 iterations
Magnetization: 0.0000 μB (208.0000 up, 208.0000 down)
Absolute magnetization: 0.0000 μB (∫|ρ↑−ρ↓|, with the PAW one-centre terms)
E sigma→0 (E₀):  -70882.744376 eV
